# Phonons of Cr2Ag2O7 in DFT: CeCr2AgO8

Calculated with VASP (r²SCAN+rVV10) and phonopy.

## The displacements

| Run | Atom | Displacement (Å) | Energy above the undisplaced cell (meV) | Restoring force over displacement (eV/Å²) | Electronic steps |
| --- | --- | --- | --- | --- | --- |
| 1 | O 1 | 0.0065 0.0131 0.0136 | 2.42 | 11.949 | 15 |
| 2 | O 1 | −0.0145 0.0137 0.0001 | 3.83 | 19.237 | 16 |
| 3 | O 1 | −0.0035 −0.0145 0.0133 | 1.04 | 5.959 | 15 |
| 4 | O 7 | 0.0065 0.0131 0.0136 | 2.45 | 12.679 | 16 |
| 5 | O 7 | −0.0145 0.0137 0.0001 | 6.95 | 34.298 | 15 |
| 6 | O 7 | −0.0035 −0.0145 0.0133 | 2.21 | 12.081 | 15 |
| 7 | O 13 | 0.0065 0.0131 0.0136 | 1.09 | 4.726 | 15 |
| 8 | O 13 | −0.0145 0.0137 0.0001 | 1.44 | 6.289 | 15 |
| 9 | O 13 | −0.0035 −0.0145 0.0133 | 6.93 | 34.969 | 15 |
| 10 | O 19 | 0.0065 0.0131 0.0136 | 2.32 | 10.082 | 15 |
| 11 | O 19 | −0.0145 0.0137 0.0001 | 7.02 | 34.972 | 15 |
| 12 | O 19 | −0.0035 −0.0145 0.0133 | 2.17 | 10.126 | 15 |
| 13 | O 25 | 0.0065 0.0131 0.0136 | 4.84 | 25.164 | 15 |
| 14 | O 25 | −0.0145 0.0137 0.0001 | 1.87 | 9.145 | 15 |
| 15 | O 25 | −0.0035 −0.0145 0.0133 | 1.69 | 8.000 | 15 |
| 16 | O 31 | 0.0065 0.0131 0.0136 | 5.46 | 27.516 | 15 |
| 17 | O 31 | −0.0145 0.0137 0.0001 | 1.31 | 7.004 | 15 |
| 18 | O 31 | −0.0035 −0.0145 0.0133 | 2.02 | 10.319 | 15 |
| 19 | O 37 | 0.0065 0.0131 0.0136 | 1.22 | 5.541 | 15 |
| 20 | O 37 | −0.0145 0.0137 0.0001 | 1.54 | 7.572 | 16 |
| 21 | O 37 | −0.0035 −0.0145 0.0133 | 8.03 | 39.291 | 15 |
| 22 | Cr 43 | 0.0065 0.0131 0.0136 | 8.76 | 44.900 | 15 |
| 23 | Cr 43 | −0.0145 0.0137 0.0001 | 11.93 | 60.156 | 15 |
| 24 | Cr 43 | −0.0035 −0.0145 0.0133 | 10.95 | 54.039 | 15 |
| 25 | Cr 49 | 0.0065 0.0131 0.0136 | 10.99 | 54.842 | 15 |
| 26 | Cr 49 | −0.0145 0.0137 0.0001 | 11.17 | 57.897 | 13 |
| 27 | Cr 49 | −0.0035 −0.0145 0.0133 | 12.67 | 63.290 | 15 |
| 28 | Ag 55 | 0.0065 0.0131 0.0136 | 0.46 | 2.901 | 14 |
| 29 | Ag 55 | −0.0145 0.0137 0.0001 | 0.92 | 3.371 | 16 |
| 30 | Ag 55 | −0.0035 −0.0145 0.0133 | 0.58 | 3.137 | 15 |
| 31 | Ag 61 | 0.0065 0.0131 0.0136 | 1.16 | 5.690 | 15 |
| 32 | Ag 61 | −0.0145 0.0137 0.0001 | 0.98 | 5.108 | 16 |
| 33 | Ag 61 | −0.0035 −0.0145 0.0133 | 0.44 | 2.031 | 15 |
| 34 | O 1 | −0.0065 −0.0131 −0.0136 | 2.36 | 11.922 | 16 |
| 35 | O 1 | 0.0145 −0.0137 −0.0001 | 4.00 | 19.969 | 15 |
| 36 | O 1 | 0.0035 0.0145 −0.0133 | 1.31 | 5.786 | 15 |
| 37 | O 7 | −0.0065 −0.0131 −0.0136 | 2.63 | 12.645 | 15 |
| 38 | O 7 | 0.0145 −0.0137 −0.0001 | 6.11 | 30.983 | 15 |
| 39 | O 7 | 0.0035 0.0145 −0.0133 | 2.66 | 12.207 | 16 |
| 40 | O 13 | −0.0065 −0.0131 −0.0136 | 0.79 | 4.691 | 16 |
| 41 | O 13 | 0.0145 −0.0137 −0.0001 | 1.05 | 6.155 | 15 |
| 42 | O 13 | 0.0035 0.0145 −0.0133 | 6.34 | 31.405 | 16 |
| 43 | O 19 | −0.0065 −0.0131 −0.0136 | 1.66 | 9.772 | 15 |
| 44 | O 19 | 0.0145 −0.0137 −0.0001 | 7.72 | 38.731 | 16 |
| 45 | O 19 | 0.0035 0.0145 −0.0133 | 1.88 | 10.114 | 16 |
| 46 | O 25 | −0.0065 −0.0131 −0.0136 | 5.05 | 24.300 | 15 |
| 47 | O 25 | 0.0145 −0.0137 −0.0001 | 1.80 | 9.214 | 15 |
| 48 | O 25 | 0.0035 0.0145 −0.0133 | 1.55 | 8.179 | 15 |
| 49 | O 31 | −0.0065 −0.0131 −0.0136 | 6.00 | 29.736 | 15 |
| 50 | O 31 | 0.0145 −0.0137 −0.0001 | 1.45 | 6.783 | 16 |
| 51 | O 31 | 0.0035 0.0145 −0.0133 | 2.08 | 10.111 | 16 |
| 52 | O 37 | −0.0065 −0.0131 −0.0136 | 1.00 | 5.525 | 15 |
| 53 | O 37 | 0.0145 −0.0137 −0.0001 | 1.47 | 7.423 | 15 |
| 54 | O 37 | 0.0035 0.0145 −0.0133 | 6.88 | 35.213 | 16 |
| 55 | Cr 43 | −0.0065 −0.0131 −0.0136 | 8.87 | 43.264 | 13 |
| 56 | Cr 43 | 0.0145 −0.0137 −0.0001 | 12.80 | 63.426 | 15 |
| 57 | Cr 43 | 0.0035 0.0145 −0.0133 | 11.46 | 58.045 | 13 |
| 58 | Cr 49 | −0.0065 −0.0131 −0.0136 | 11.37 | 56.852 | 15 |
| 59 | Cr 49 | 0.0145 −0.0137 −0.0001 | 11.04 | 53.208 | 13 |
| 60 | Cr 49 | 0.0035 0.0145 −0.0133 | 11.72 | 58.711 | 13 |
| 61 | Ag 55 | −0.0065 −0.0131 −0.0136 | 0.70 | 2.917 | 15 |
| 62 | Ag 55 | 0.0145 −0.0137 −0.0001 | 0.43 | 3.318 | 15 |
| 63 | Ag 55 | 0.0035 0.0145 −0.0133 | 0.70 | 3.251 | 16 |
| 64 | Ag 61 | −0.0065 −0.0131 −0.0136 | 1.05 | 5.373 | 16 |
| 65 | Ag 61 | 0.0145 −0.0137 −0.0001 | 1.04 | 4.982 | 15 |
| 66 | Ag 61 | 0.0035 0.0145 −0.0133 | 0.36 | 1.885 | 15 |

## The run that the report quotes

```
DAV:   9    -0.758031856000E+03    0.54910E-04   -0.17088E-03 11480   0.499E-01    0.110E-01
DAV:  10    -0.758031852046E+03    0.39541E-05   -0.53045E-04 11696   0.192E-01    0.760E-02
DAV:  11    -0.758031859390E+03   -0.73442E-05   -0.15628E-04 10592   0.790E-02    0.549E-02
DAV:  12    -0.758031861927E+03   -0.25367E-05   -0.66378E-05  9712   0.798E-02    0.382E-02
DAV:  13    -0.758031854182E+03    0.77450E-05   -0.24631E-05  7440   0.594E-02    0.214E-02
DAV:  14    -0.758031851292E+03    0.28896E-05   -0.12083E-05  6080   0.249E-02    0.143E-02
DAV:  15    -0.758031850094E+03    0.11976E-05   -0.41276E-06  4904   0.182E-02
   1 F= -.75803185E+03 E0= -.75803185E+03  d E =-.686599E-58
```

```
  FREE ENERGIE OF THE ION-ELECTRON SYSTEM (eV)
  ---------------------------------------------------
  free  energy   TOTEN  =      -758.03185009 eV

  energy  without entropy=     -758.03185009  energy(sigma->0) =     -758.03185009
 POSITION                                       TOTAL-FORCE (eV/Angst)
 -----------------------------------------------------------------------------------
     -5.44565      7.31874      4.43147         0.481562     -0.025432      0.059782
     -0.82786      0.20046     10.97368        -0.008778     -0.004580      0.004652
     -4.71669      0.59146      4.40357        -0.006712     -0.004104      0.004990
     -0.23303     -1.41088      8.77932         0.002915      0.004174     -0.005475
     -0.96200      5.31640      8.80722         0.003150      0.004531     -0.005275
     -4.85082      5.70739      2.23710         0.021585      0.001144     -0.005380
     -5.53427      5.65426     11.02687         0.005483     -0.004596      0.010315
     -2.33044     -0.66331      4.40753         0.004238     -0.005737      0.010889
     -3.05940      6.06397      4.43543         0.343083     -0.585437     -0.054624
     -0.14442      0.25360      2.18391        -0.006703      0.003764     -0.015598
     -2.61928     -0.15612      8.77536        -0.007278      0.005909     -0.008264
     -3.34825      6.57116      8.80326        -0.005704      0.005580     -0.010893
     -4.97497      1.38571     10.03950         0.054406     -0.128269      0.063308
      1.38872      1.40443     10.01817         0.006534     -0.007589     -0.007192
     -2.50011      1.79542      3.44805         0.006580     -0.005146     -0.008623
     -0.70372      4.52214      3.17129        -0.013437      0.005213      0.013588
     -3.17858      4.11243      9.76274        -0.005927      0.008260      0.006389
     -7.06741      4.50343      3.19262        -0.007677      0.004497      0.005815
      0.93266      5.32753      6.56786        -0.010159      0.002159     -0.012515
     -4.70206     -1.41847      6.56128        -0.008054     -0.002933     -0.015255
     -5.43103      5.30881      6.58918        -0.000506     -0.007315     -0.015690
     -6.61135      0.58033      6.64293         0.009885      0.002997      0.015600
     -0.24766      0.59904      6.62160         0.005286      0.005814      0.018225
     -0.97662      7.32632      6.64950         0.009725      0.004264      0.015727
     -2.13236     -2.14469      6.98589         0.008771      0.006644      0.004965
     -2.86133      4.58259      7.01379         0.006949      0.009197     -0.009668
     -3.59029     11.30987      7.04169         0.011833      0.006762      0.004659
     -3.54632      8.05255      6.22489         0.034276     -0.049899     -0.029857
     -2.08839     -5.40201      6.16909        -0.008779     -0.005482     -0.004037
     -2.81736      1.32527      6.19699        -0.009970     -0.005818     -0.003224
     -0.58402     -4.29696      8.22838        -0.002520      0.003723      0.000916
     -1.31299      2.43032      8.25628        -0.003182      0.004167      0.007169
     -5.20182      2.82132      1.68616        -0.002523      0.003675      0.004610
     -5.09466     10.20482      4.98240        -0.001189      0.015489      0.015944
     -0.47687      3.08654     11.52462         0.002337     -0.003071     -0.004609
     -4.36570      3.47754      4.95451         0.007576      0.003016     -0.016045
     -0.77003      3.03017      5.67640         0.004121      0.006616     -0.015446
     -3.24489      2.62046     12.26784         0.006027      0.004054     -0.014013
     -7.13371      3.01146      5.69772         0.007008      0.005856     -0.015512
     -4.90866      2.87768      7.53439        -0.005597     -0.000396      0.011670
      1.45503      2.89640      7.51306        -0.007879     -0.008858      0.019323
     -2.43380      3.28740      0.94295        -0.006497     -0.004961      0.016004
     -3.84077      7.46578      4.57928        -0.985950      0.819434     -0.038012
      0.76249      0.36125     11.12160        -0.003249      0.007985      0.008032
     -3.12633      0.75224      4.55148        -0.004544      0.006330      0.007053
     -1.82339     -1.57167      8.63141         0.014176     -0.009478     -0.014336
     -2.55235      5.15561      8.65931         0.009206     -0.007276      0.001598
     -6.44118      5.54661      2.08919        -0.000373     -0.002144      0.001822
      1.92274      4.03890      6.45429        -0.002054     -0.001731     -0.031152
     -3.71198     -2.70710      6.44771        -0.007197      0.011070     -0.005883
     -4.44094      4.02018      6.47561        -0.018460     -0.000186      0.019825
     -7.60143      1.86896      6.75650         0.006482     -0.010824      0.007644
     -1.23774      1.88768      6.73517         0.012438     -0.014396      0.002037
     -1.96671      8.61496      6.76307         0.004802     -0.008885      0.008264
      0.05162      2.24668      3.61286         0.036617     -0.018253      0.012252
     -2.42325      1.83697     10.20430         0.013299     -0.000660      0.003813
     -6.31207      2.22796      3.63419         0.013242     -0.002865      0.004180
     -5.73030      3.66118      9.59793        -0.015383     -0.006645      0.001676
      0.63339      3.67989      9.57660        -0.013038      0.002543     -0.004447
     -3.25544      4.07089      3.00648        -0.015648     -0.021322     -0.020186
     -1.03448      5.43932      5.33977         0.036051     -0.022328      0.007322
     -3.50934      5.02960     11.93121        -0.002411      0.000447     -0.001560
     -0.30552     -1.28796      5.31187         0.003301      0.007148     -0.005437
     -4.64420      0.46854      7.87102        -0.001417      0.002340     -0.000166
     -5.37317      7.19582      7.89892         0.002703      0.002465     -0.003800
     -2.16934      0.87825      1.27958         0.003147     -0.000652      0.002113
 -----------------------------------------------------------------------------------
    total drift:                               -0.003346      0.001215     -0.001506
```

## Frequencies at the wave vectors that the supercell holds, in THz

(0.333, 0.333, 0.333): 1.23 1.40 1.44 1.63 1.82 2.01 2.07 2.33 2.36 2.45 2.49 2.61 2.64 2.82 3.06 3.19 3.39 3.62 3.82 4.09 4.11 4.54 4.60 4.75 4.98 5.29 5.66 5.86 6.30 6.48 7.22 7.42 7.67 7.86 8.12 8.48 10.14 10.32 10.51 10.73 10.92 10.99 11.11 11.19 11.33 11.39 11.65 11.76 12.04 12.14 17.67 17.86 21.85 22.77 26.00 26.08 26.61 26.79 26.89 27.06 27.80 28.08 28.17 28.86 29.15 29.43
